# Carrier masses: NaZn6Cu6Ag5I24, polymorph S908

The nominal charges in NaZn6Cu6Ag5I24 are Na +1, Zn +2, Cu +1, Ag +1 and I -1.

Band edges (VASP, r²SCAN without spin–orbit coupling; interpolated by BoltzTraP2)
| State | Share that it stands for at 300 K | k-points | Valence top (eV) | Conduction bottom (eV) | Gap (eV) | Fit's miss at held-out points (meV) |
| --- | --- | --- | --- | --- | --- | --- |
| S908 | 1.00 | 90 | 2.778 | 4.955 | 2.176 | 3.0 |

Effective masses at 300 K and a net doping of 10¹⁷ per cm³, in mₑ (BoltzTraP2; the conductivity mass is the harmonic mean of three perpendicular axes; k and [u v w], a lattice direction within 8°, refer to the cell that was run, which may be oblique and unlike the conventional one, and directions in round brackets are Cartesian in its frame; ± is the largest change with a tenth of the k-points left out)
| State | Carriers | Edge's character in the run that relaxed the cell | Edge at k | Valleys there, with spin | Band's width (eV) | Conductivity mass | Lightest | Heaviest | Density-of-states mass |
| --- | --- | --- | --- | --- | --- | --- | --- | --- | --- |
| S908 | holes | Cu d 57%, I p 35% | (0, 0, 0) | 2 | 0.17 | 2.54 ± 0.05 | 1.7 along [1 2 0] | 4.1 along [−1 0 2] | 2.7 |
| S908 | electrons | I s 33%, Zn s 29%, I p 15%, Ag s 11% | (0, 0, 0) | 2 | 0.90 | 0.270 ± 0.001 | 0.26 along (0.92, 0.01, −0.40) | 0.29 along [2 2 1] | 0.27 |

The undoped crystal, with the gap for atoms at rest widened by 1.61 eV, as the dielectric-dependent hybrid of r²SCAN widens it
| State | T (K) | Gap (eV) | N_c (per cm³) | N_v (per cm³) | Carriers of each kind (per cm³) |
| --- | --- | --- | --- | --- | --- |
| S908 | 300 | 3.79 | 3.4×10¹⁸ | 1.1×10²⁰ | 2.9×10⁻¹³ |
| S908 | 600 | 3.79 | 1.0×10¹⁹ | 4.6×10²⁰ | 8400 |
| S908 | 900 | 3.79 | 2.0×10¹⁹ | 1.1×10²¹ | 3.6×10⁹ |

The doped crystal at 300 K with one time between collisions (none for a conductivity mass over 3, and no Hall factor across an axis with such a mass)
| State | Carriers | Hall factor at 10¹⁷, for a field along the lightest, middle and heaviest axes |
| --- | --- | --- |
| S908 | holes | none, none, 0.88 |
| S908 | electrons | 1.00, 1.00, 1.00 |

No mobility from the Boltzmann equation
For holes and electrons: It would need the static permittivity and the elastic constants of this cell from DFT.

Wall time and hardware
VASP, r²SCAN, the density and the bands at 90 k-points, with their fit; 42 atoms; 4007 s on 60 CPUs (Intel Xeon)
BoltzTraP2, four fits of the bands with their transport sums; 42 atoms; 15 s on 4 CPUs (Intel Xeon @ 2.80GHz)
BoltzTraP2, one fit with the sums for the Hall factor; 42 atoms; 15 s on 16 CPUs (Intel Xeon @ 2.80GHz)
